# A search for the full decomposition for F1-1: AlAg10B5Se6S8

Its self-consistent runs, the preliminary ones and those for corrections included. Energies and band edges depend on the cutoff and k-points, and different programs and functionals share no zero
| Program | Functional | Cutoff (eV) | Cell | Å³/atom | k-points | Energy (eV) | Pressure (GPa) | Largest force (eV/Å) |
| --- | --- | --- | --- | --- | --- | --- | --- | --- |
| VASP | r2scan+rvv10 (spin) | 500 | Ag8Se4 | 20.184 | 10 | −208.00235 |  | 0.0681 |
| VASP | r2scan+rvv10 | 600 | Ag8Se4 | 19.681 | 12 | −208.23296 | 0.037 | 0.0096 |
| VASP | r2scan+rvv10 (spin) | 500 | Ag8Se4 | 19.681 | 24 | −208.08990 |  | 0.0085 |
| VASP | r2scan+rvv10 | 500 | Ag8Se4 | 19.681 | 24 | −208.08989 |  | 0.0120 |
| VASP | r2scan+rvv10 | 600 | Ag8Se4 | 19.681 | 48 | −208.24038 | 0.020 | 0.0089 |
| VASP | r2scan+rvv10 (spin) | 500 | B16S24 | 23.506 | 5 | −323.49082 |  | 0.0999 |
| VASP | r2scan+rvv10 | 600 | B16S24 | 19.635 | 4 | −324.35520 | 0.008 | 0.0024 |
| VASP | r2scan+rvv10 | 600 | B16S24 | 19.640 | 4 | −324.35700 | 0.004 | 0.0013 |
| VASP | r2scan+rvv10 | 600 | B16S24 | 19.640 | 12 | −324.35863 | 0.064 | 0.0032 |
| VASP | r2scan+rvv10 (spin) | 500 | Al2Ag2S4 | 21.269 | 8 | −89.36711 |  | 0.0320 |
| VASP | r2scan+rvv10 | 600 | Al2Ag2S4 | 20.979 | 5 | −89.34473 | −0.000 | 0.0049 |
| VASP | r2scan+rvv10 | 600 | Al2Ag2S4 | 20.979 | 20 | −89.42156 | −0.012 | 0.0684 |
| VASP | r2scan+rvv10 (spin) | 500 | Al2Ag2Se4 | 24.587 | 6 | −113.18006 |  | 0.0151 |
| VASP | r2scan+rvv10 | 600 | Al2Ag2Se4 | 24.345 | 5 | −113.10797 | −0.010 | 0.0080 |
| VASP | r2scan+rvv10 | 600 | Al2Ag2Se4 | 24.345 | 18 | −113.23320 | −0.107 | 0.0951 |
| VASP | r2scan+rvv10 (spin) | 500 | B14Se6 | 13.458 | 8 | −191.49639 |  | 0.0580 |
| VASP | r2scan+rvv10 | 600 | B14Se6 | 13.475 | 6 | −191.49761 | −0.008 | 0.0023 |
| VASP | r2scan+rvv10 | 600 | B14Se6 | 13.475 | 33 | −191.50802 | 0.024 | 0.0207 |
